# Phonons of Pd in DFT: Fr3Pd5

Calculated with VASP (r²SCAN+rVV10) and phonopy.

## The displacements

| Run | Atom | Displacement (Å) | Energy above the undisplaced cell (meV) | Restoring force over displacement (eV/Å²) | Electronic steps |
| --- | --- | --- | --- | --- | --- |
| 1 | Pd 1 | 0.0000 0.0141 0.0141 | 1.94 | 9.674 | 25 |
| 2 | Pd 1 | 0.0000 −0.0141 −0.0141 | 1.94 | 9.667 | 25 |

## The run that the report quotes

```
DAV:  19    -0.568731098142E+03    0.57226E-04   -0.31253E-04 12992   0.157E-01    0.129E-01
DAV:  20    -0.568731075328E+03    0.22813E-04   -0.18572E-04 13528   0.155E-01    0.603E-02
DAV:  21    -0.568731065540E+03    0.97883E-05   -0.63365E-05 16304   0.775E-02    0.296E-02
DAV:  22    -0.568731076407E+03   -0.10867E-04   -0.42693E-05 15912   0.576E-02    0.390E-02
DAV:  23    -0.568731062833E+03    0.13574E-04   -0.16602E-05 12920   0.419E-02    0.190E-02
DAV:  24    -0.568731060789E+03    0.20444E-05   -0.23683E-06  5192   0.169E-02    0.113E-02
DAV:  25    -0.568731061162E+03   -0.37378E-06   -0.54946E-06  9460   0.801E-03
   1 F= -.56873106E+03 E0= -.56856827E+03  d E =-.325585E+00
```

```
  FREE ENERGIE OF THE ION-ELECTRON SYSTEM (eV)
  ---------------------------------------------------
  free  energy   TOTEN  =      -568.73106116 eV

  energy  without entropy=     -568.40547595  energy(sigma->0) =     -568.56826856
 POSITION                                       TOTAL-FORCE (eV/Angst)
 -----------------------------------------------------------------------------------
      0.00000      0.01414      0.01414        -0.000000     -0.136804     -0.136804
      0.00000      1.94529      1.94529        -0.000000      0.037765      0.037765
      0.00000      3.89059      3.89059        -0.000000      0.034183      0.034183
      1.94529      0.00000      1.94529         0.019140     -0.001806      0.017291
      1.94529      1.94529      3.89059        -0.000293      0.001036      0.001279
      1.94529      3.89059      5.83588        -0.019007      0.016383     -0.001351
      3.89059      0.00000      3.89059         0.019007     -0.001351      0.016383
      3.89059      1.94529      5.83588        -0.019140      0.017291     -0.001806
      3.89059      3.89059      7.78117         0.000293      0.001279      0.001036
      1.94529      1.94529      0.00000         0.019140      0.017291     -0.001806
      1.94529      3.89059      1.94529        -0.000293      0.001279      0.001036
      1.94529      5.83588      3.89059        -0.019007     -0.001351      0.016383
      3.89059      1.94529      1.94529         0.001982      0.000293      0.000293
      3.89059      3.89059      3.89059        -0.000255      0.000073      0.000073
      3.89059      5.83588      5.83588         0.000349      0.000342      0.000342
      5.83588      1.94529      3.89059        -0.000000     -0.001897     -0.002562
      5.83588      3.89059      5.83588        -0.000000      0.000656      0.000097
      5.83588      5.83588      7.78117        -0.000000      0.000617      0.000863
      3.89059      3.89059      0.00000         0.019007      0.016383     -0.001351
      3.89059      5.83588      1.94529        -0.019140     -0.001806      0.017291
      3.89059      7.78117      3.89059         0.000293      0.001036      0.001279
      5.83588      3.89059      1.94529        -0.000000     -0.002562     -0.001897
      5.83588      5.83588      3.89059        -0.000000      0.000097      0.000656
      5.83588      7.78117      5.83588        -0.000000      0.000863      0.000617
      7.78117      3.89059      3.89059         0.000255      0.000073      0.000073
      7.78117      5.83588      5.83588        -0.000349      0.000342      0.000342
      7.78117      7.78117      7.78117        -0.001982      0.000293      0.000293
 -----------------------------------------------------------------------------------
    total drift:                                0.000001      0.000240      0.000240
```

## Frequencies at the wave vectors that the supercell holds, in THz

(0.000, 0.000, −0.333): 2.79 2.79 6.03

(0.333, −0.333, −0.333): 3.94 5.75 5.76

(0.000, −0.333, −0.333): 4.05 4.05 5.87
